# Ordering by a cluster expansion and Monte Carlo: LiLaYGe3Se9Cl

DFT here is VASP in r²SCAN+rVV10.

## The cells

The lattice of LiLaYGe3Se9Cl (F1), in its primitive cell (Å, degrees and fractional coordinates), with the shared sites' fillings Y 0.5, La 0.5
Pm; a 12.064, b 15.216, c 12.185, α 90.0, β 118.8, γ 90.0
Li 0.977 0.905 0.039
Li 0.247 0.000 0.132
Cl 0.091 0.000 0.195
Cl 0.845 0.000 0.874
Y/La 0.668 0.240 0.358
Li 0.615 0.000 0.293
Y/La 0.348 0.251 0.690
Y/La 0.344 0.000 0.676
Ge 0.982 0.123 0.516
Ge 0.982 0.877 0.516
Ge 0.519 0.127 0.002
Ge 0.519 0.873 0.002
Ge 0.459 0.374 0.471
Ge 0.452 0.125 0.466
Se 0.379 0.749 0.971
Se 0.990 0.000 0.397
Se 0.583 0.500 0.592
Se 0.583 0.248 0.589
Se 0.955 0.750 0.388
Se 0.380 0.000 0.969
Se 0.168 0.875 0.711
Se 0.168 0.125 0.711
Se 0.821 0.117 0.568
Se 0.811 0.371 0.557
Se 0.443 0.878 0.274
Se 0.443 0.122 0.274
Se 0.264 0.867 0.473
Se 0.264 0.133 0.473
Se 0.552 0.126 0.829
Se 0.554 0.376 0.830
Se 0.703 0.881 0.187
Se 0.703 0.119 0.187
Y/La 0.015 0.000 0.787
Li 0.977 0.095 0.039
Cl 0.121 0.122 0.971
Cl 0.121 0.878 0.971
Y/La 0.668 0.760 0.358
Y/La 0.670 0.500 0.356
Y/La 0.348 0.749 0.690
Y/La 0.345 0.500 0.688
Ge 0.986 0.625 0.527
Ge 0.986 0.375 0.527
Ge 0.517 0.625 0.000
Ge 0.517 0.375 0.000
Ge 0.452 0.875 0.466
Ge 0.459 0.626 0.471
Se 0.379 0.251 0.971
Se 0.959 0.500 0.392
Se 0.563 0.000 0.598
Se 0.583 0.752 0.589
Se 0.955 0.250 0.388
Se 0.379 0.500 0.970
Se 0.171 0.374 0.716
Se 0.171 0.626 0.716
Se 0.811 0.629 0.557
Se 0.821 0.883 0.568
Se 0.460 0.372 0.282
Se 0.460 0.628 0.282
Se 0.271 0.376 0.478
Se 0.271 0.624 0.478
Se 0.554 0.624 0.830
Se 0.552 0.874 0.829
Se 0.702 0.371 0.189
Se 0.702 0.629 0.189

The last line of VASP's OSZICAR on the fine mesh, in eV for the primitive cell
O1, 64 atoms: 1 F= -.97692697E+03 E0= -.97692697E+03  d E =-.141757E-42
F1-1, 64 atoms: 1 F= -.97691801E+03 E0= -.97691801E+03  d E =-.427780E-40
O3, 64 atoms: 1 F= -.97690202E+03 E0= -.97690202E+03  d E =-.669900E-40
F1-4, 64 atoms: 1 F= -.97687399E+03 E0= -.97687399E+03  d E =-.271872E-44
O5, 64 atoms: 1 F= -.97679141E+03 E0= -.97679141E+03  d E =-.986508E-38
O6, 64 atoms: 1 F= -.97674023E+03 E0= -.97674023E+03  d E =-.470629E-19
O7, 64 atoms: 1 F= -.97673807E+03 E0= -.97673807E+03  d E =-.672236E-41
O8, 64 atoms: 1 F= -.97672148E+03 E0= -.97672148E+03  d E =-.447680E-16
F1-14, 64 atoms: 1 F= -.97671262E+03 E0= -.97671262E+03  d E =-.591952E-34
O10, 64 atoms: 1 F= -.97670524E+03 E0= -.97670524E+03  d E =-.167646E-25
F1-SQS, 64 atoms: 1 F= -.97669232E+03 E0= -.97669232E+03  d E =-.117084E-15
O12, 64 atoms: 1 F= -.97667719E+03 E0= -.97667719E+03  d E =-.420733E-44
O13, 64 atoms: 1 F= -.97665391E+03 E0= -.97665391E+03  d E =-.992183E-20
O14, 64 atoms: 1 F= -.97661096E+03 E0= -.97661096E+03  d E =-.362108E-36
F1-27, 64 atoms: 1 F= -.97646254E+03 E0= -.97646254E+03  d E =-.784315E-36

Orderings in DFT, in meV per atom from the lowest. Those without an earlier name are named O with their rank
| Ordering | Atoms | Space group | Volume (Å³/atom) | Gap in r²SCAN+rVV10 (eV) | DFT | Predicted with it left out |
| --- | --- | --- | --- | --- | --- | --- |
| O1 | 64 | P1 | 31.36 | 0.763 | 0.00 | 0.05 |
| F1-1 | 64 | P1 | 31.43 | 0.724 | 0.14 | −0.02 |
| O3 | 64 | P1 | 31.36 | 0.769 | 0.39 | 0.69 |
| F1-4 | 64 | P1 | 31.40 | 0.758 | 0.83 | 0.92 |
| O5 | 64 | P1 | 31.05 | 0.736 | 2.12 | 2.13 |
| O6 | 64 | P1 | 31.19 | 0.771 | 2.92 | 2.81 |
| O7 | 64 | P1 | 31.29 | 0.731 | 2.95 | 2.84 |
| O8 | 64 | P1 | 31.23 | 0.766 | 3.21 | 2.99 |
| F1-14 | 64 | P1 | 31.23 | 0.722 | 3.35 | 3.18 |
| O10 | 64 | P1 | 31.33 | 0.704 | 3.46 | 3.84 |
| F1-SQS | 64 | P1 | 31.28 | 0.765 | 3.67 | 3.59 |
| O12 | 64 | P1 | 31.27 | 0.754 | 3.90 | 3.75 |
| O13 | 64 | P1 | 31.19 | 0.730 | 4.27 | 4.34 |
| O14 | 64 | P1 | 31.13 | 0.719 | 4.94 | 5.06 |
| F1-27 | 64 | P1 | 31.19 | 0.686 | 7.26 | 7.29 |

## The lowest new orderings as DFT relaxed them

O1: a 12.155, b 12.277, c 15.382, α 90.0, β 90.0, γ 119.0
Li 0.026 0.958 0.097
Li 0.753 0.861 0.002
Cl 0.911 0.802 0.002
Cl 0.156 0.123 0.002
La 0.337 0.647 0.761
Li 0.404 0.733 0.000
Y 0.654 0.309 0.747
La 0.674 0.340 0.001
Ge 0.016 0.481 0.876
Ge 0.016 0.482 0.126
Ge 0.485 0.004 0.874
Ge 0.484 0.004 0.127
Ge 0.534 0.525 0.624
Ge 0.549 0.535 0.874
Se 0.620 0.026 0.252
Se 0.989 0.586 0.001
Se 0.403 0.406 0.501
Se 0.409 0.415 0.753
Se 0.044 0.615 0.249
Se 0.621 0.028 0.001
Se 0.832 0.287 0.134
Se 0.832 0.287 0.868
Se 0.178 0.433 0.885
Se 0.185 0.447 0.624
Se 0.565 0.730 0.123
Se 0.565 0.730 0.878
Se 0.736 0.530 0.145
Se 0.736 0.530 0.857
Se 0.460 0.181 0.873
Se 0.453 0.173 0.625
Se 0.298 0.821 0.119
Se 0.299 0.821 0.882
La 0.980 0.210 0.001
Li 0.026 0.958 0.907
Cl 0.878 0.021 0.879
Cl 0.878 0.022 0.125
La 0.337 0.648 0.241
Y 0.330 0.644 0.501
Y 0.655 0.310 0.255
Y 0.653 0.307 0.501
Ge 0.013 0.480 0.376
Ge 0.013 0.479 0.625
Ge 0.485 0.000 0.376
Ge 0.485 0.000 0.625
Ge 0.549 0.535 0.127
Ge 0.534 0.525 0.377
Se 0.621 0.028 0.749
Se 0.041 0.615 0.501
Se 0.444 0.405 0.001
Se 0.409 0.416 0.248
Se 0.045 0.615 0.752
Se 0.624 0.033 0.501
Se 0.827 0.289 0.625
Se 0.827 0.289 0.377
Se 0.186 0.447 0.377
Se 0.178 0.434 0.117
Se 0.542 0.717 0.622
Se 0.542 0.717 0.380
Se 0.718 0.511 0.622
Se 0.718 0.511 0.379
Se 0.453 0.173 0.377
Se 0.460 0.181 0.129
Se 0.300 0.812 0.623
Se 0.299 0.812 0.378
Energy 0.00 meV per atom.

O3: a 12.134, b 12.297, c 15.356, α 90.0, β 90.0, γ 118.9
Li 0.022 0.957 0.097
Li 0.751 0.861 0.002
Cl 0.908 0.802 0.002
Cl 0.154 0.119 0.002
La 0.335 0.645 0.762
Li 0.412 0.743 0.001
Y 0.656 0.312 0.752
Y 0.656 0.328 0.001
Ge 0.016 0.482 0.878
Ge 0.016 0.482 0.123
Ge 0.486 0.002 0.874
Ge 0.486 0.003 0.127
Ge 0.537 0.528 0.626
Ge 0.547 0.532 0.877
Se 0.623 0.029 0.252
Se 0.014 0.604 0.001
Se 0.423 0.398 0.501
Se 0.411 0.415 0.754
Se 0.045 0.613 0.249
Se 0.621 0.022 0.001
Se 0.825 0.292 0.123
Se 0.825 0.291 0.879
Se 0.171 0.425 0.881
Se 0.191 0.451 0.622
Se 0.565 0.727 0.124
Se 0.566 0.727 0.878
Se 0.732 0.519 0.131
Se 0.732 0.520 0.871
Se 0.461 0.179 0.877
Se 0.450 0.173 0.632
Se 0.299 0.821 0.120
Se 0.299 0.821 0.883
La 0.979 0.208 0.001
Li 0.023 0.957 0.906
Cl 0.877 0.022 0.877
Cl 0.876 0.022 0.125
La 0.335 0.645 0.240
Y 0.328 0.654 0.501
Y 0.655 0.312 0.250
La 0.656 0.321 0.501
Ge 0.015 0.477 0.375
Ge 0.015 0.477 0.627
Ge 0.484 0.002 0.375
Ge 0.485 0.002 0.627
Ge 0.546 0.532 0.125
Ge 0.537 0.528 0.375
Se 0.623 0.029 0.750
Se 0.033 0.608 0.501
Se 0.436 0.400 0.001
Se 0.411 0.415 0.248
Se 0.045 0.613 0.753
Se 0.620 0.032 0.501
Se 0.830 0.288 0.633
Se 0.830 0.288 0.369
Se 0.191 0.450 0.380
Se 0.171 0.425 0.121
Se 0.538 0.716 0.621
Se 0.538 0.716 0.381
Se 0.728 0.526 0.634
Se 0.727 0.526 0.367
Se 0.450 0.173 0.370
Se 0.461 0.179 0.124
Se 0.298 0.815 0.626
Se 0.298 0.815 0.376
Energy 0.39 meV per atom.

## Every temperature

Canonical Monte Carlo (mchammer), cooling 16 boxes of 6×6×6 cells with 1728 shared sites, for about 52 kept sweeps at each temperature. Energies are from the lowest ordering in DFT, and ± is the standard error over the boxes. Vibrations are left out. The random limit, as the mean of 60 random fillings of one box, has 5.33 meV per atom (its height over that ordering's fitted energy varies by ± 0.11 over refits), and an entropy of 0.0866 k per atom, from which the rest is integrated. Its error grows on cooling, and can take it below zero
| T (K) | Energy (meV/atom) | Heat capacity (k per shared site) | Entropy (k/atom) | Free energy (meV/atom) |
| --- | --- | --- | --- | --- |
| 40000 | 5.31 ± 0.01 | 0.000 ± 0.000 | 0.0866 | −293.34 |
| 16000 | 5.12 ± 0.01 | 0.002 ± 0.000 | 0.0865 | −114.20 |
| 9000 | 4.89 ± 0.01 | 0.006 ± 0.000 | 0.0863 | −62.05 |
| 6000 | 4.63 ± 0.01 | 0.012 ± 0.001 | 0.0859 | −39.78 |
| 4000 | 4.25 ± 0.01 | 0.026 ± 0.002 | 0.0850 | −25.04 |
| 3000 | 3.93 ± 0.01 | 0.042 ± 0.002 | 0.0839 | −17.75 |
| 2400 | 3.59 ± 0.01 | 0.059 ± 0.004 | 0.0824 | −13.45 |
| 2000 | 3.28 ± 0.01 | 0.089 ± 0.006 | 0.0808 | −10.64 |
| 1700 | 2.99 ± 0.01 | 0.100 ± 0.005 | 0.0789 | −8.57 |
| 1450 | 2.69 ± 0.01 | 0.116 ± 0.007 | 0.0767 | −6.89 |
| 1200 | 2.29 ± 0.00 | 0.164 ± 0.008 | 0.0732 | −5.28 |
| 1050 | 2.02 ± 0.01 | 0.152 ± 0.010 | 0.0704 | −4.35 |
| 900 | 1.71 ± 0.00 | 0.189 ± 0.008 | 0.0667 | −3.46 |
| 780 | 1.42 ± 0.00 | 0.247 ± 0.009 | 0.0626 | −2.79 |
| 742 | 1.32 ± 0.00 | 0.236 ± 0.007 | 0.0610 | −2.59 |
| 712 | 1.23 ± 0.00 | 0.238 ± 0.010 | 0.0597 | −2.43 |
| 680 | 1.15 ± 0.00 | 0.249 ± 0.007 | 0.0583 | −2.27 |
| 653 | 1.08 ± 0.00 | 0.249 ± 0.007 | 0.0570 | −2.13 |
| 623 | 0.99 ± 0.00 | 0.267 ± 0.007 | 0.0555 | −1.99 |
| 600 | 0.93 ± 0.00 | 0.263 ± 0.008 | 0.0543 | −1.88 |
| 564 | 0.83 ± 0.00 | 0.264 ± 0.007 | 0.0524 | −1.71 |
| 534 | 0.74 ± 0.00 | 0.261 ± 0.007 | 0.0505 | −1.58 |
| 520 | 0.70 ± 0.00 | 0.258 ± 0.007 | 0.0496 | −1.52 |
| 505 | 0.66 ± 0.00 | 0.279 ± 0.008 | 0.0487 | −1.46 |
| 475 | 0.58 ± 0.00 | 0.238 ± 0.009 | 0.0468 | −1.33 |
| 450 | 0.52 ± 0.00 | 0.272 ± 0.011 | 0.0452 | −1.23 |
| 390 | 0.37 ± 0.00 | 0.204 ± 0.012 | 0.0410 | −1.01 |
| 340 | 0.26 ± 0.00 | 0.185 ± 0.012 | 0.0376 | −0.84 |
| 300 | 0.19 ± 0.00 | 0.141 ± 0.007 | 0.0350 | −0.71 |
| 260 | 0.13 ± 0.00 | 0.126 ± 0.011 | 0.0326 | −0.60 |
| 225 | 0.09 ± 0.00 | 0.101 ± 0.007 | 0.0304 | −0.50 |
| 195 | 0.05 ± 0.00 | 0.102 ± 0.008 | 0.0284 | −0.43 |
| 170 | 0.02 ± 0.00 | 0.087 ± 0.003 | 0.0266 | −0.37 |
| 145 | 0.00 ± 0.00 | 0.059 ± 0.004 | 0.0250 | −0.31 |
| 125 | −0.01 ± 0.00 | 0.057 ± 0.004 | 0.0237 | −0.27 |
| 105 | −0.03 ± 0.00 | 0.039 ± 0.002 | 0.0224 | −0.23 |
| 90 | −0.03 ± 0.00 | 0.031 ± 0.003 | 0.0218 | −0.20 |
| 75 | −0.04 ± 0.00 | 0.025 ± 0.002 | 0.0210 | −0.17 |
| 62 | −0.04 ± 0.00 | 0.024 ± 0.002 | 0.0204 | −0.15 |
| 50 | −0.04 ± 0.00 | 0.024 ± 0.002 | 0.0197 | −0.13 |
| 40 | −0.05 ± 0.00 | 0.041 ± 0.003 | 0.0187 | −0.11 |

Order of Y/La in those boxes. α is the Warren–Cowley parameter of a shell, with its number of neighbours: negative where unlike neighbours are commoner than by chance. The strongest wave's share of the occupations' variance, and the correlation beyond a quarter of the box along each axis (a root mean square), are near 0 without long-range order. Both leave out the order that comes from each element's preference for kinds of site, which the next table has, so they are also 0 in a crystal that is fully ordered in that way
| T (K) | α at 3.78 Å (0.5) | α at 3.83 Å (0.5) | α at 3.96 Å (0.5) | α at 4.77 Å (0.25) | α at 6.06 Å (0.5) | Strongest wave | Far along a | Far along b | Far along c |
| --- | --- | --- | --- | --- | --- | --- | --- | --- | --- |
| 40000 | 0.003 | −0.007 | 0.003 | 0.004 | −0.007 | 0.019 | 0.03 | 0.03 | 0.03 |
| 16000 | 0.004 | 0.002 | 0.002 | 0.005 | −0.006 | 0.020 | 0.03 | 0.03 | 0.03 |
| 9000 | 0.010 | 0.018 | −0.001 | 0.013 | −0.015 | 0.020 | 0.03 | 0.03 | 0.02 |
| 6000 | 0.012 | 0.015 | 0.004 | 0.018 | −0.022 | 0.019 | 0.03 | 0.02 | 0.02 |
| 4000 | 0.042 | 0.022 | 0.002 | 0.006 | −0.056 | 0.019 | 0.02 | 0.03 | 0.02 |
| 3000 | 0.055 | 0.034 | −0.019 | −0.005 | −0.076 | 0.019 | 0.02 | 0.03 | 0.02 |
| 2400 | 0.083 | 0.062 | −0.025 | −0.030 | −0.119 | 0.019 | 0.02 | 0.03 | 0.03 |
| 2000 | 0.101 | 0.073 | −0.039 | −0.053 | −0.152 | 0.018 | 0.02 | 0.02 | 0.02 |
| 1700 | 0.134 | 0.085 | −0.036 | −0.069 | −0.189 | 0.017 | 0.02 | 0.02 | 0.02 |
| 1450 | 0.161 | 0.102 | −0.056 | −0.093 | −0.236 | 0.017 | 0.02 | 0.02 | 0.02 |
| 1200 | 0.213 | 0.134 | −0.077 | −0.133 | −0.317 | 0.016 | 0.02 | 0.02 | 0.02 |
| 1050 | 0.253 | 0.153 | −0.096 | −0.159 | −0.371 | 0.015 | 0.02 | 0.02 | 0.02 |
| 900 | 0.306 | 0.176 | −0.115 | −0.193 | −0.435 | 0.014 | 0.02 | 0.02 | 0.02 |
| 780 | 0.364 | 0.198 | −0.139 | −0.223 | −0.503 | 0.014 | 0.02 | 0.02 | 0.02 |
| 742 | 0.379 | 0.207 | −0.149 | −0.235 | −0.524 | 0.013 | 0.02 | 0.02 | 0.02 |
| 712 | 0.401 | 0.212 | −0.158 | −0.236 | −0.547 | 0.013 | 0.02 | 0.02 | 0.02 |
| 680 | 0.418 | 0.215 | −0.165 | −0.242 | −0.567 | 0.013 | 0.02 | 0.02 | 0.02 |
| 653 | 0.434 | 0.223 | −0.168 | −0.256 | −0.584 | 0.012 | 0.02 | 0.02 | 0.02 |
| 623 | 0.451 | 0.233 | −0.184 | −0.259 | −0.602 | 0.012 | 0.02 | 0.02 | 0.02 |
| 600 | 0.466 | 0.237 | −0.190 | −0.265 | −0.619 | 0.012 | 0.02 | 0.02 | 0.02 |
| 564 | 0.493 | 0.241 | −0.196 | −0.270 | −0.644 | 0.012 | 0.02 | 0.02 | 0.02 |
| 534 | 0.512 | 0.251 | −0.206 | −0.280 | −0.666 | 0.011 | 0.01 | 0.02 | 0.02 |
| 520 | 0.525 | 0.252 | −0.211 | −0.279 | −0.676 | 0.011 | 0.02 | 0.01 | 0.02 |
| 505 | 0.537 | 0.255 | −0.211 | −0.281 | −0.688 | 0.011 | 0.01 | 0.01 | 0.01 |
| 475 | 0.562 | 0.259 | −0.221 | −0.287 | −0.710 | 0.011 | 0.01 | 0.01 | 0.01 |
| 450 | 0.584 | 0.266 | −0.217 | −0.286 | −0.728 | 0.011 | 0.01 | 0.01 | 0.01 |
| 390 | 0.640 | 0.262 | −0.228 | −0.273 | −0.769 | 0.010 | 0.01 | 0.01 | 0.01 |
| 340 | 0.698 | 0.258 | −0.203 | −0.264 | −0.805 | 0.010 | 0.01 | 0.01 | 0.01 |
| 300 | 0.737 | 0.249 | −0.195 | −0.233 | −0.832 | 0.009 | 0.01 | 0.01 | 0.01 |
| 260 | 0.784 | 0.223 | −0.162 | −0.205 | −0.860 | 0.009 | 0.01 | 0.01 | 0.01 |
| 225 | 0.834 | 0.189 | −0.129 | −0.162 | −0.890 | 0.009 | 0.01 | 0.01 | 0.01 |
| 195 | 0.873 | 0.160 | −0.092 | −0.131 | −0.913 | 0.009 | 0.01 | 0.01 | 0.01 |
| 170 | 0.913 | 0.130 | −0.049 | −0.104 | −0.938 | 0.009 | 0.01 | 0.01 | 0.01 |
| 145 | 0.942 | 0.101 | −0.025 | −0.078 | −0.957 | 0.009 | 0.01 | 0.01 | 0.01 |
| 125 | 0.966 | 0.080 | 0.003 | −0.063 | −0.974 | 0.009 | 0.01 | 0.01 | 0.01 |
| 105 | 0.982 | 0.064 | 0.024 | −0.055 | −0.987 | 0.009 | 0.01 | 0.01 | 0.01 |
| 90 | 0.991 | 0.051 | 0.028 | −0.044 | −0.992 | 0.009 | 0.01 | 0.01 | 0.01 |
| 75 | 0.997 | 0.047 | 0.039 | −0.044 | −0.997 | 0.010 | 0.01 | 0.01 | 0.02 |
| 62 | 0.999 | 0.048 | 0.046 | −0.047 | −0.999 | 0.010 | 0.01 | 0.01 | 0.01 |
| 50 | 1.000 | 0.053 | 0.052 | −0.053 | −1.000 | 0.011 | 0.02 | 0.01 | 0.02 |
| 40 | 1.000 | 0.054 | 0.054 | −0.054 | −1.000 | 0.013 | 0.02 | 0.02 | 0.01 |

The three sizes side by side, as 4×2×4 / 6×4×4 / 6×6×6 cells, with about 2319 / 198 / 52 kept sweeps at each temperature. A larger box whose energy stays above a smaller one's may have fallen out of equilibrium, and its entropy is then too high
| T (K) | Energy (meV/atom) | Heat capacity (k per shared site) | Strongest wave of Y/La |
| --- | --- | --- | --- |
| 40000 | 5.32 / 5.32 / 5.31 | 0.00 / 0.00 / 0.00 | 0.11 / 0.04 / 0.02 |
| 16000 | 5.12 / 5.13 / 5.12 | 0.00 / 0.00 / 0.00 | 0.10 / 0.04 / 0.02 |
| 9000 | 4.88 / 4.90 / 4.89 | 0.01 / 0.01 / 0.01 | 0.10 / 0.04 / 0.02 |
| 6000 | 4.64 / 4.62 / 4.63 | 0.01 / 0.01 / 0.01 | 0.10 / 0.04 / 0.02 |
| 4000 | 4.26 / 4.26 / 4.25 | 0.03 / 0.02 / 0.03 | 0.10 / 0.04 / 0.02 |
| 3000 | 3.92 / 3.91 / 3.93 | 0.04 / 0.04 / 0.04 | 0.10 / 0.04 / 0.02 |
| 2400 | 3.59 / 3.60 / 3.59 | 0.06 / 0.06 / 0.06 | 0.10 / 0.04 / 0.02 |
| 2000 | 3.29 / 3.29 / 3.28 | 0.08 / 0.08 / 0.09 | 0.10 / 0.04 / 0.02 |
| 1700 | 2.98 / 2.99 / 2.99 | 0.10 / 0.11 / 0.10 | 0.09 / 0.04 / 0.02 |
| 1450 | 2.68 / 2.69 / 2.69 | 0.13 / 0.11 / 0.12 | 0.09 / 0.03 / 0.02 |
| 1200 | 2.29 / 2.30 / 2.29 | 0.16 / 0.16 / 0.16 | 0.08 / 0.03 / 0.02 |
| 1050 | 2.03 / 2.03 / 2.02 | 0.19 / 0.17 / 0.15 | 0.08 / 0.03 / 0.02 |
| 900 | 1.70 / 1.70 / 1.71 | 0.21 / 0.21 / 0.19 | 0.07 / 0.03 / 0.01 |
| 780 | 1.40 / 1.41 / 1.42 | 0.24 / 0.22 / 0.25 | 0.07 / 0.03 / 0.01 |
| 742 | 1.31 / 1.32 / 1.32 | 0.25 / 0.25 / 0.24 | 0.07 / 0.03 / 0.01 |
| 712 | 1.23 / 1.23 / 1.23 | 0.25 / 0.24 / 0.24 | 0.07 / 0.03 / 0.01 |
| 680 | 1.15 / 1.15 / 1.15 | 0.25 / 0.25 / 0.25 | 0.07 / 0.03 / 0.01 |
| 653 | 1.07 / 1.08 / 1.08 | 0.26 / 0.25 / 0.25 | 0.06 / 0.03 / 0.01 |
| 623 | 0.99 / 0.99 / 0.99 | 0.26 / 0.26 / 0.27 | 0.06 / 0.02 / 0.01 |
| 600 | 0.92 / 0.92 / 0.93 | 0.26 / 0.25 / 0.26 | 0.06 / 0.02 / 0.01 |
| 564 | 0.83 / 0.83 / 0.83 | 0.26 / 0.26 / 0.26 | 0.06 / 0.02 / 0.01 |
| 534 | 0.74 / 0.74 / 0.74 | 0.26 / 0.26 / 0.26 | 0.06 / 0.02 / 0.01 |
| 520 | 0.70 / 0.70 / 0.70 | 0.26 / 0.26 / 0.26 | 0.06 / 0.02 / 0.01 |
| 505 | 0.66 / 0.66 / 0.66 | 0.26 / 0.25 / 0.28 | 0.06 / 0.02 / 0.01 |
| 475 | 0.58 / 0.58 / 0.58 | 0.25 / 0.24 / 0.24 | 0.05 / 0.02 / 0.01 |
| 450 | 0.51 / 0.51 / 0.52 | 0.24 / 0.24 / 0.27 | 0.05 / 0.02 / 0.01 |
| 390 | 0.36 / 0.37 / 0.37 | 0.21 / 0.20 / 0.20 | 0.05 / 0.02 / 0.01 |
| 340 | 0.26 / 0.26 / 0.26 | 0.18 / 0.17 / 0.18 | 0.05 / 0.02 / 0.01 |
| 300 | 0.19 / 0.19 / 0.19 | 0.15 / 0.14 / 0.14 | 0.05 / 0.02 / 0.01 |
| 260 | 0.13 / 0.13 / 0.13 | 0.13 / 0.13 / 0.13 | 0.04 / 0.02 / 0.01 |
| 225 | 0.08 / 0.08 / 0.09 | 0.11 / 0.11 / 0.10 | 0.04 / 0.02 / 0.01 |
| 195 | 0.05 / 0.05 / 0.05 | 0.10 / 0.09 / 0.10 | 0.04 / 0.02 / 0.01 |
| 170 | 0.02 / 0.02 / 0.02 | 0.09 / 0.09 / 0.09 | 0.04 / 0.02 / 0.01 |
| 145 | 0.00 / 0.00 / 0.00 | 0.08 / 0.07 / 0.06 | 0.04 / 0.02 / 0.01 |
| 125 | −0.01 / −0.01 / −0.01 | 0.06 / 0.06 / 0.06 | 0.04 / 0.02 / 0.01 |
| 105 | −0.03 / −0.03 / −0.03 | 0.05 / 0.04 / 0.04 | 0.04 / 0.02 / 0.01 |
| 90 | −0.03 / −0.03 / −0.03 | 0.03 / 0.03 / 0.03 | 0.04 / 0.02 / 0.01 |
| 75 | −0.04 / −0.04 / −0.04 | 0.03 / 0.03 / 0.02 | 0.04 / 0.02 / 0.01 |
| 62 | −0.04 / −0.04 / −0.04 | 0.03 / 0.02 / 0.02 | 0.04 / 0.02 / 0.01 |
| 50 | −0.05 / −0.04 / −0.04 | 0.04 / 0.03 / 0.02 | 0.05 / 0.02 / 0.01 |
| 40 | −0.05 / −0.05 / −0.05 | 0.06 / 0.05 / 0.04 | 0.06 / 0.02 / 0.01 |
